# Inelastic neutron scattering: Na15TaVSbO15, polymorph S8

The nominal charges in Na15TaVSbO15 are Na +1, Ta +5, V +5, Sb +5 and O -2.

Inelastic neutron scattering of polymorph S8: peaks of a powder's coherent one-phonon spectrum at 20 K, from the learned potential's phonons, averaged over Q from 2 to 10 1/Å
A peak is a bin, 1.30 meV wide, that stands over three combined standard errors above the dip between it and any higher one. The search starts after the first bin that lies wholly above 0.1 THz, and at most the ten highest are listed.
| Energy (meV) | THz | S (fm² per meV and atom) | Standard error of S over ten batches of directions |
| --- | --- | --- | --- |
| 12.4 | 2.99 | 0.0752 | ±0.0015 |
| 17.6 | 4.25 | 0.0600 | ±0.0007 |
| 20.2 | 4.87 | 0.0666 | ±0.0009 |
| 22.8 | 5.50 | 0.0639 | ±0.0010 |
| 31.9 | 7.70 | 0.0504 | ±0.0005 |
| 37.1 | 8.96 | 0.0374 | ±0.0006 |
| 39.7 | 9.59 | 0.0374 | ±0.0009 |
| 42.3 | 10.22 | 0.0441 | ±0.0005 |
| 47.5 | 11.48 | 0.0491 | ±0.0006 |
| 56.6 | 13.68 | 0.0477 | ±0.0006 |

Limits and warnings
The bars cover the sampling alone. Incoherent scattering, absorption, scattering by several phonons and the modes' widths are left out, as is which Q and E an instrument can reach.
For Na in S8 42% of the rms force isn't harmonic at 600 K, so that element's motion is rough from there.
No separate long-range electric term is added to the phonons, so the splitting of longitudinal from transverse optical modes is missing at Γ and rough near it.

Wall time and hardware
The phonons, the pair distributions and the neutron spectra together, in the learned potential, for S8 (33 atoms in the cell): 23 s on one H100 and 20 CPU cores, both shared with up to five other calculations.
